# Optical properties: Be3V3Cu2IO12, polymorph S7

The nominal charges in Be3V3Cu2IO12 are Be +2, V +5, Cu +2, I -1 and O -2.

Optical properties of Be3V3Cu2IO12 in polymorph S7
Structure: S7 (P1), 42 atoms
Spins: parallel, the lowest order found in this cell; U − J: Cu 3.4 eV, as calculated in VASP for this composition, chosen within the range tried to match HSE06's moment
Method: independent electrons in r²SCAN+rVV10+U, shifted by 0.75 eV to HSE06's gap
Left out: excitons, local fields (not in the ±; a field response has them), transitions that need a phonon, spin–orbit coupling in the spectrum, bands over 24 eV up, transitions within an open shell
Not converged: absorption just above the edge, and so its onset and a film's efficiency


VASP, diagonal of the static dielectric tensor before the shift (principal values and birefringence use the whole tensor)
     E(ev)        X           Y           Z
    0.000000    4.507746    4.599569    4.360616

VASP, HSE06's levels at the band edges (eV)
 spin component 2
 k-point     5 :       0.0000    0.0000    0.5000
  band No.  band energies     occupation
    159       1.2814      1.00000
    160       1.5340      1.00000
    161       3.3272      0.00000
    162       3.6468      0.00000

Direct transitions in r²SCAN+rVV10+U, with oscillator strengths f along x, y, z
lowest: 1.041 eV at (0, 0, 0.333) in spin 2, (I p 74% and O p 19%) → (Cu d 66% and O p 12%), f = 0.0042, 0.0009, 0.0078
lowest with f ≥ 0.05: 1.827 eV at Γ in spin 2, (I p 37%, O p 29% and Cu d 25%) → (Cu d 66% and O p 12%), f = 0.0616, 0.0489, 0.0795

First and highest prominent peaks of the mean ε₂ below 12 eV
2.68 eV: 0.68, O p → Cu d 25% and I p → Cu d 19%
5.20 eV: 4.23, O p → V d 50% and O p → O p 13%
6.76 eV: 4.42, O p → V d 43% and O p → O p 15%

Gap within each spin, in r²SCAN+U and in HSE06, both at 500 eV on a 2×2×2 mesh plus the band edges' points, with no rVV10 (eV)
spin 1: 2.38, 3.31
spin 2: 1.02, 1.79

Colour of daylight after 10 µm (CIELAB)
after the shift: L* 24, a* 6, b* 40
with no shift: L* 0, a* 0, b* 0

Values (± is the change between k-meshes, and at least the last digit)
Gap in r²SCAN+rVV10+U (eV): 1.04
Gap in HSE06 (eV): 1.79 ± 0.01
Least direct gap after the shift (eV): 1.79 ± 0.01
Gap in HSE06 with r²SCAN+U's spin–orbit change (eV): 1.76 ± 0.01
Mean electronic permittivity after the shift: 4.09 ± 0.01
Most that the missing bands could add to it, by the sum rule: 0.75
Mean permittivity with no shift: 4.49
Mean index at 1064 nm: 2.053 ± 0.001
Birefringence at 1064 nm without local fields: 0.069 ± 0.001
Energy at which absorption first reaches 1 per µm (eV): 2.46 ± 0.01
Absorption 0.5 eV above the least direct gap (1/µm): 0.2 ± 0.1
Ideal solar efficiency of a 500 nm film (%): 13.4 ± 0.1
Solar limit of a perfect absorber with the same gap (%): 27.3 ± 0.1



Wall time and hardware
r²SCAN+rVV10+U, self-consistent (for the spectrum), in VASP at 600 eV, 42 atoms of S7 (P1), 8 k-points, 204 bands: 1896 s on 16 CPU cores (AMD EPYC)
r²SCAN+rVV10+U, dielectric function at the held density (for the spectrum), in VASP at 600 eV, 42 atoms of S7 (P1), 8 k-points, 336 bands: 856 s on 16 CPU cores (AMD EPYC)
r²SCAN+rVV10+U, dielectric function at the held density (for the spectrum), in VASP at 600 eV, 42 atoms of S7 (P1), 14 k-points, 336 bands: 1411 s on 16 CPU cores (AMD EPYC)
r²SCAN+rVV10+U, dipoles at single k-points at the held density (for the spectrum), in VASP at 600 eV, 42 atoms of S7 (P1), 2 k-points, 224 bands: 292 s on 16 CPU cores (AMD EPYC)
r²SCAN+U, self-consistent (for HSE06's gap), in VASP at 500 eV, 42 atoms of S7 (P1), 8 k-points, 202 bands: 1267 s on 16 CPU cores (AMD EPYC)
r²SCAN+U, continued with the band edges' points (for HSE06's gap), in VASP at 500 eV, 42 atoms of S7 (P1), 9 k-points, 202 bands: 506 s on 16 CPU cores (AMD EPYC)
HSE06, self-consistent from converged r²SCAN+U orbitals (for HSE06's gap), in VASP at 500 eV, 42 atoms of S7 (P1), 9 k-points, 184 bands: 10013 s on 16 CPU cores (AMD EPYC)
r²SCAN+U, self-consistent (for the error bar of HSE06's gap), in VASP at 500 eV, 42 atoms of S7 (P1), 4 k-points, 202 bands: 280 s on 16 CPU cores (AMD EPYC)
r²SCAN+U, continued with the band edges' points (for the error bar of HSE06's gap), in VASP at 500 eV, 42 atoms of S7 (P1), 5 k-points, 204 bands: 145 s on 16 CPU cores (AMD EPYC)
HSE06, self-consistent from converged r²SCAN+U orbitals (for the error bar of HSE06's gap), in VASP at 500 eV, 42 atoms of S7 (P1), 5 k-points, 192 bands: 2380 s on 16 CPU cores (AMD EPYC)
r²SCAN+U, self-consistent (for the spin–orbit change), in VASP at 500 eV, 42 atoms of S7 (P1), 8 k-points, 202 bands: 1015 s on 16 CPU cores (AMD EPYC)
r²SCAN+U, continued with the band edges' points (for the spin–orbit change), in VASP at 500 eV, 42 atoms of S7 (P1), 9 k-points, 202 bands: 366 s on 16 CPU cores (AMD EPYC)
Rough PBE+U steps, only to start the orbitals of spinors (for the spin–orbit change), in VASP at 500 eV, 42 atoms of S7 (P1), 8 k-points, 404 bands: 828 s on 16 CPU cores (AMD EPYC)
r²SCAN+U with spin–orbit coupling, self-consistent (for the spin–orbit change), in VASP at 500 eV, 42 atoms of S7 (P1), 8 k-points, 404 bands: 2601 s on 16 CPU cores (AMD EPYC)
r²SCAN+U with spin–orbit coupling, continued with the band edges' points (for the spin–orbit change), in VASP at 500 eV, 42 atoms of S7 (P1), 9 k-points, 404 bands: 961 s on 16 CPU cores (AMD EPYC)

Further known sources of error: the limited number of empty bands.
